# The study of a defect in HSE06 for S1: LiSn2Pd2Cl9

Its self-consistent runs, the preliminary ones and those for corrections included. Energies and band edges depend on the cutoff and k-points, and different programs and functionals share no zero. A gap that is reported also takes in k-points off these meshes
| Program | Functional | Cutoff (eV) | Cell | Å³/atom | k-points | Energy (eV) | Band edges on its mesh (eV) | Pressure (GPa) | Largest force (eV/Å) |
| --- | --- | --- | --- | --- | --- | --- | --- | --- | --- |
| Our DFT code | r2scan+rvv10 | 500 | Li1Pd2Sn2Cl9 | 26.305 | 18 | −36007.27052 | 3.4527 4.8460 | −0.038 | 0.0298 |
| Our DFT code | r2scan+rvv10 | 500 | Li1Pd2Sn2Cl9 | 26.284 | 18 | −36007.27089 | 3.4637 4.8568 | −0.000 | 0.0035 |
| Our DFT code | r2scan+rvv10 | 500 | Li1Pd2Sn2Cl9 | 26.284 | 62 | −36007.27090 | 3.4636 4.8568 | −0.000 | 0.0035 |
| Our DFT code | r2scan (the frozen core as stored) | 500 | Li1Pd2Sn2Cl9 | 26.284 | 18 | −36020.56348 | 3.4709 4.8650 | 0.726 | 0.0381 |
| Our DFT code | r2scan (the frozen core as stored) | 500 | Li1Pd2Sn2Cl9 | 26.284 | 62 | −36020.56348 | 3.4708 4.8650 | 0.726 | 0.0382 |
| Our DFT code | r2scan (the frozen core as stored) | 500 | Li1Pd2Sn2Cl9 | 26.284 | 62 | −36020.56348 | 3.4708 4.8650 |  |  |
| Our DFT code | hse06 (the frozen core as stored) | 500 | Li1Pd2Sn2Cl9 | 26.284 | 18 | −35946.74971 | 2.7658 5.2234 |  |  |
| Our DFT code | r2scan (the frozen core as stored) | 500 | Li1Pd2Sn2Cl9 | 26.284 | 31 | −36020.56350 | 3.4708 4.8751 | 0.726 | 0.0382 |
| VASP | r2scan | 330 | Li1Pd2Sn2Cl9 | 26.284 | 31 | −166.92341 |  | 0.556 | 0.0864 |
| VASP | r2scan+rvv10 | 330 | Li1Pd2Sn2Cl9 | 26.284 | 31 | −163.46868 |  | −0.128 | 0.0569 |
| Our DFT code | r2scan | 500 | Li1Pd2Sn2Cl9 | 26.284 | 18 | −36020.58227 | 3.4758 4.8718 | 0.740 | 0.0361 |
| Our DFT code | r2scan | 500 | Li1Pd2Sn2Cl9 | 26.284 | 62 | −36020.58227 | 3.4757 4.8717 | 0.740 | 0.0362 |
| Our DFT code | r2scan | 500 | Li1Pd2Sn2Cl9 | 26.284 | 18 | −36020.58227 | 3.4758 4.8718 |  |  |
| Our DFT code | r2scan | 500 | Li1Pd2Sn2Cl9 | 26.284 | 38 | −36020.58228 | 3.4757 4.8847 |  |  |

Its other runs
| Program | Run | Functional | Cutoff or basis | Atoms | k-mesh | Charge | Energy (eV) | Levels round the gap (eV) |
| --- | --- | --- | --- | --- | --- | --- | --- | --- |
| VASP | supercell | pbesol | 300 eV | 56 | one point |  | −210.93107 | 1.181 1.267 2.532 2.644 |
| VASP | supercell | pbesol | 300 eV | 55 | one point | -1 | −204.05913 | 1.132 1.249 2.414 2.531 |
| VASP | supercell | pbesol | 300 eV | 55 | one point | +1 | −206.24225 | 0.798 0.919 1.009 2.373 |
| VASP | supercell | pbesol | 300 eV | 55 | one point | +1 | −206.24170 | 0.784 0.910 1.000 2.373 |
| VASP | supercell | pbesol | 300 eV | 55 | one point | +1 | −206.31851 | 0.910 1.090 1.196 2.402 |
| VASP | supercell | pbesol | 300 eV | 55 | one point | +1 | −206.33513 | 0.897 1.055 2.366 2.494; 0.796 0.970 1.105 1.402 |
| VASP | supercell | pbesol | 300 eV | 55 | one point | -1 | −204.05816 | 1.127 1.243 2.413 2.534 |
| VASP | supercell | pbesol | 300 eV | 55 | one point |  | −205.24157 | 0.918 1.001 2.370 2.458; 0.866 1.031 1.124 2.390 |
| VASP | supercell | pbesol | 300 eV | 55 | one point |  | −205.17128 | 1.050 1.195 2.430 2.553; 0.999 1.211 1.317 2.443 |
| VASP | supercell | pbesol | 300 eV | 55 | one point |  | −205.24185 | 0.926 1.009 2.375 2.462; 0.874 1.039 1.133 2.395 |
| VASP | supercell | r2scan+rvv10 | 330 eV | 56 | one point |  | −653.90612 | 1.410 1.500 2.913 3.011 |
| VASP | supercell | r2scan+rvv10 | 330 eV | 55 | one point | -1 | −646.16812 | 1.353 1.477 2.784 2.896 |
| VASP | supercell | r2scan+rvv10 | 330 eV | 55 | one point | +1 | −648.82159 | 1.132 1.329 1.433 2.797 |
| VASP | supercell | r2scan+rvv10 | 330 eV | 55 | one point |  | −647.61983 | 1.091 1.206 2.729 2.817; 1.116 1.309 1.419 2.767 |
| VASP | supercell distorted for a carrier | pbesol | 300 eV | 55 | one point | -1 | −203.90633 | 1.185 1.536 2.424 2.596 |
| VASP | supercell distorted for a carrier | pbesol | 300 eV | 55 | one point | -1 | −203.84503 | 1.190 1.598 2.429 2.600 |
| VASP | supercell distorted for a carrier | pbesol | 300 eV | 55 | one point | -1 | −203.53880 | 1.298 1.984 2.418 2.587 |
| VASP | supercell distorted for a carrier | pbesol | 300 eV | 55 | one point | -1 | −203.88704 | 1.170 1.548 2.432 2.589 |
| VASP | supercell distorted for a carrier | pbesol | 300 eV | 55 | one point | -1 | −203.08761 | 1.263 1.852 2.365 2.496 |
| VASP | supercell distorted for a carrier | r2scan+rvv10 | 330 eV | 55 | one point | -1 | −645.53736 | 1.547 2.302 2.774 2.940 |
| VASP | supercell distorted for a carrier | r2scan+rvv10 | 330 eV | 55 | one point | -1 | −645.96734 | 1.416 1.825 2.794 2.973 |
| VASP | supercell | pbesol | 300 eV | 55 | one point | -1 | −204.05780 | 1.129 1.242 2.412 2.534 |
| VASP | supercell | pbesol | 300 eV | 55 | one point | -1 | −204.05943 | 1.121 1.252 2.413 2.537 |
| VASP | supercell | pbesol | 300 eV | 56 | one point |  | −210.92936 | 1.182 1.267 2.528 2.644 |
| VASP | supercell | hse06 | 330 eV | 55 | one point | -1 | −235.40078 | 0.671 0.794 3.128 3.240 |
| VASP | supercell | hse06 | 330 eV | 56 | one point |  | −242.68978 | 0.688 0.788 3.264 3.342 |
| VASP | supercell | hse06 | 330 eV | 55 | one point |  | −236.64490 | 0.643 0.875 2.964 3.232; 0.637 0.874 1.915 3.207 |
